# A search for the full decomposition for F2-1: TiSi3PbSe9

Its self-consistent runs, the preliminary ones and those for corrections included. Energies and band edges depend on the cutoff and k-points, and different programs and functionals share no zero
| Program | Functional | Cutoff (eV) | Cell | Å³/atom | k-points | Energy (eV) | Pressure (GPa) | Largest force (eV/Å) |
| --- | --- | --- | --- | --- | --- | --- | --- | --- |
| VASP | r2scan+rvv10 (spin) | 500 | Si4Se8 | 28.550 | 8 | −154.07810 |  | 0.0555 |
| VASP | r2scan+rvv10 | 600 | Si4Se8 | 26.765 | 6 | −154.13678 | 0.025 | 0.0063 |
| VASP | r2scan+rvv10 | 600 | Si4Se8 | 26.777 | 6 | −154.13682 | −0.002 | 0.0020 |
| VASP | r2scan+rvv10 | 600 | Si4Se8 | 26.777 | 24 | −154.15524 | 0.006 | 0.0140 |
| VASP | r2scan+rvv10 (spin) | 500 | Ti1Se2 | 23.178 | 12 | −47.06213 |  | 0.1038 |
| VASP | r2scan+rvv10 | 600 | Ti1Se2 | 22.081 | 24 | −47.12105 | −0.026 | 0.0028 |
| VASP | r2scan+rvv10 (spin) | 500 | Ti1Se2 | 22.081 | 50 | −47.12817 |  | 0.0395 |
| VASP | r2scan+rvv10 | 500 | Ti1Se2 | 22.081 | 50 | −47.12817 |  | 0.0394 |
| VASP | r2scan+rvv10 | 600 | Ti1Se2 | 22.081 | 202 | −47.13847 | 0.206 | 0.0522 |
| VASP | r2scan+rvv10 (spin) | 500 | Si4Pb8Se16 | 30.425 | 4 | −722.88004 |  | 0.0894 |
| VASP | r2scan+rvv10 | 600 | Si4Pb8Se16 | 28.580 | 4 | −723.08441 | 0.048 | 0.0083 |
| VASP | r2scan+rvv10 | 600 | Si4Pb8Se16 | 28.580 | 14 | −723.19399 | −0.008 | 0.0319 |
| VASP | r2scan+rvv10 (spin) | 500 | Si2Se4 | 31.674 | 8 | −76.92326 |  | 0.0597 |
| VASP | r2scan+rvv10 | 600 | Si2Se4 | 28.003 | 8 | −76.99636 | 0.027 | 0.0018 |
| VASP | r2scan+rvv10 | 600 | Si2Se4 | 28.027 | 8 | −76.99661 | 0.007 | 0.0023 |
| VASP | r2scan+rvv10 | 600 | Si2Se4 | 28.027 | 27 | −76.99295 | 0.039 | 0.0080 |
| VASP | r2scan+rvv10 (spin) | 500 | Ti2Si4 | 14.096 | 18 | −67.99695 |  | 0.1089 |
| VASP | r2scan+rvv10 | 600 | Ti2Si4 | 14.095 | 27 | −68.03506 | −0.056 | 0.0247 |
| VASP | r2scan+rvv10 (spin) | 500 | Ti2Si4 | 14.095 | 60 | −68.00364 |  | 0.0424 |
| VASP | r2scan+rvv10 | 500 | Ti2Si4 | 14.095 | 60 | −68.00364 |  | 0.0424 |
| VASP | r2scan+rvv10 | 600 | Ti2Si4 | 14.095 | 112 | −68.03247 | −0.174 | 0.0652 |
